# Thermoelectric transport: PtPb3Cl10, polymorph S7

The nominal charges in PtPb3Cl10 are Pt +4, Pb +2 and Cl -1.

Seebeck coefficient from the bands alone at 300 K, by net doping, for S7 with a gap of 3.50 eV, in μV/K (VASP, r²SCAN without spin–orbit coupling; BoltzTraP2; ± is the largest change with a tenth of the k-points left out)
| State | Carriers | 10¹⁸ per cm³ | 10¹⁹ | 10²⁰ | 10¹⁹, with the rate following the density of states |
| --- | --- | --- | --- | --- | --- |
| S7 | holes (too heavy for band transport) | +722 | +523 ± 3 | +325 | +488 |
| S7 | electrons (too heavy for band transport) | −664 | −466 ± 1 | −267 | −442 |

No power factor or zT
Neither is given for holes and electrons, since their scattering wasn't calculated.
